# Local structure and the atoms' vibrations: KRbTlV3Cl9, polymorph F3

The nominal charges in KRbTlV3Cl9 are K +1, Rb +1, Tl +1, V +2 and Cl -1.

Local structure and the atoms' vibrations of polymorph F3: near contacts, from the learned potential's harmonic phonons
Polymorph F3 is an ensemble of orderings, and the values are those of ordering F3-1213 (P1, 60 atoms) alone. It stands for 46% of the weight at 300 K, which is its own and that of any other orderings that weren't calculated and are assigned to it. It is periodic, so disorder among the sites isn't included.
| Pair | Contacts in the primitive cell | Mean length (Å) | Static variance (Å²) | Thermal σ² at 20 K (Å²) | At 300 K | Range of lengths (Å) | Range of σ² at 300 K |
| --- | --- | --- | --- | --- | --- | --- | --- |
| K–Cl from 3.18 Å | 36 | 3.384 | 0.0085 | 0.0105 | 0.0608 | 3.176 to 3.509 | 0.0263 to 0.0971 |
| K–Cl from 3.87 Å | 12 | 4.005 | 0.0053 | 0.0122 | 0.0857 | 3.865 to 4.115 | 0.0739 to 0.0961 |
| V–Cl | 72 | 2.470 | 0.0000 | 0.0031 | 0.0058 | 2.462 to 2.483 | 0.0055 to 0.0061 |
| Rb–Cl from 3.21 Å | 36 | 3.421 | 0.0066 | 0.0070 | 0.0380 | 3.215 to 3.534 | 0.0186 to 0.0558 |
| Rb–Cl from 3.84 Å | 12 | 3.961 | 0.0105 | 0.0084 | 0.0610 | 3.841 to 4.149 | 0.0567 to 0.0656 |
| Tl–Cl from 3.22 Å | 36 | 3.409 | 0.0057 | 0.0081 | 0.0627 | 3.216 to 3.535 | 0.0303 to 0.1012 |
| Tl–Cl from 3.85 Å | 12 | 3.967 | 0.0064 | 0.0088 | 0.0819 | 3.846 to 4.090 | 0.0730 to 0.0888 |
| V–V | 12 | 3.029 | 0.0000 | 0.0033 | 0.0096 | 3.019 to 3.038 | 0.0093 to 0.0097 |

The atoms' vibrations in ordering F3-1213, where β is the reduced partition function ratio for a nominal isotope one unit heavier than the element's mean mass
| Element | Kinetic energy at 300 K (meV) | Mean force constant (N/m) | 1000 ln β per mass unit at 300 K | At 600 K |
| --- | --- | --- | --- | --- |
| Cl | 41.39 | 75 | 2.78 | 0.71 |
| K | 39.24 | 14 | 0.45 | 0.11 |
| Rb | 39.12 | 23 | 0.15 | 0.04 |
| V | 42.71 | 164 | 2.93 | 0.75 |
| Tl | 38.86 | 14 | 0.02 | 0.00 |

Limits and warnings
The motion is harmonic, so the peaks are symmetric. These values have no error bar of their own.
The potential has no spins, so magnetic order, its heat capacity and its coupling to the lattice are left out.
In ordering F3-1213 55% of the rms force at 600 K isn't harmonic, so its values at that temperature and above are rough.
For K in ordering F3-1213 40% of the rms force isn't harmonic at 100 K, so that element's motion is rough from there.
In ordering F3-448 52% of the rms force at 600 K isn't harmonic, so its values at that temperature and above are rough.
For K in ordering F3-448 68% of the rms force isn't harmonic at 300 K, so that element's motion is rough from there.
In ordering F3-88 54% of the rms force at 600 K isn't harmonic, so its values at that temperature and above are rough.
For K in ordering F3-88 63% of the rms force isn't harmonic at 300 K, so that element's motion is rough from there.
No separate long-range electric term is added to the phonons, so the splitting of longitudinal from transverse optical modes is missing at Γ and rough near it.
A shell ends at the widest gap in its distances that begins within 1.35 times the shortest. For loose contacts a small change of structure can move that end far, so their counts and means can't be compared between polymorphs. The Tl–Cl contacts stop at 4.090 Å, and the next is at 5.773 Å.

Wall time and hardware
The phonons, the pair distributions and the neutron spectra together, in the learned potential, for ordering F3-1213 (60 atoms in the cell): 35 s on one H100 and 20 CPU cores, both shared with up to five other calculations.
The phonons, the pair distributions and the neutron spectra together, in the learned potential, for ordering F3-448 (60 atoms in the cell): 40 s on one H100 and 20 CPU cores, both shared with up to five other calculations.
The phonons, the pair distributions and the neutron spectra together, in the learned potential, for ordering F3-88 (60 atoms in the cell): 49 s on one H100 and 20 CPU cores, both shared with up to five other calculations.
